# A swap for CeScAl2O6: Ce3Sc5Al8O24

Its self-consistent runs, the preliminary ones and those for corrections included. Energies and band edges depend on the program, functional, cutoff and k-points. A gap that is reported also takes in k-points off these meshes. Identical rows are listed once. This build of our DFT code has its own zero of energy, so its totals and levels can't be compared with an earlier build's, and its gaps can differ too
| Program | Functional | Cutoff (eV) | Cell | Å³/atom | k-points | Energy (eV) | Band edges on its mesh (eV) | Pressure (GPa) | Largest force (eV/Å) |
| --- | --- | --- | --- | --- | --- | --- | --- | --- | --- |
| Our DFT code | r2scan+rvv10 (spin) | 500 | Ce2Sc2Al4O12 | 12.210 | 14 | −169.22784 | −2.4328 −1.3901 | 0.032 | 0.0801 |
| Our DFT code | r2scan+rvv10 (spin) | 500 | Ce2Sc2Al4O12 | 12.222 | 14 | −169.23176 | −2.4243 −1.3784 | 0.001 | 0.0044 |
| Our DFT code | r2scan+rvv10 (spin) | 500 | Ce2Sc2Al4O12 | 12.222 | 55 | −169.23177 | −2.4240 −1.3815 | 0.001 | 0.0043 |
| Our DFT code | r2scan+rvv10 (spin) | 500 | Ce8Sc8Al16O48 | 12.222 | 4 | −675.54905 | −2.3647 −1.3564 | −0.384 | 0.0196 |
| Our DFT code | r2scan+rvv10 (spin) | 500 | Ce8Sc8Al16O48 | 12.222 | 4 | −675.48317 | −2.3376 −1.4600 | −0.394 | 0.0099 |
| Our DFT code | r2scan+rvv10 (spin) | 500 | Ce8Sc8Al16O48 | 12.222 | 4 | −675.48482 | −2.3377 −1.4577 | −0.388 | 0.1488 |
| Our DFT code | r2scan+rvv10 (spin) | 500 | Ce8Sc8Al16O48 | 12.222 | 4 | −675.46212 | −2.3286 −1.3760 | −0.317 | 0.0084 |
| Our DFT code | r2scan+rvv10 (spin) | 500 | Ce8Sc8Al16O48 | 12.222 | 4 | −675.46212 | −2.3286 −1.3760 | −0.317 | 0.0083 |
| Our DFT code | r2scan+rvv10 (spin) | 500 | Ce2Sc2Al4O12 | 12.222 | 34 | −169.23177 | −2.4240 −1.3804 | 0.001 | 0.0043 |
| Our DFT code | r2scan+rvv10 (spin) | 500 | Ce2Sc2Al4O12 | 12.222 | 55 | −169.23177 | −2.4240 −1.3815 |  |  |
| Our DFT code | r2scan+rvv10 (spin) | 500 | Ce2Sc2Al4O12 | 12.222 | 11 | −169.23153 | −2.4243 −1.3775 | 0.001 | 0.0044 |
| Our DFT code | r2scan+rvv10 (spin) | 500 | Ce8Sc8Al16O48 | 12.222 | 14 | −675.54995 | −2.3647 −1.3563 | −0.384 | 0.0197 |
| Our DFT code | r2scan+rvv10 (spin) | 500 | Ce8Sc8Al16O48 | 12.222 | 14 | −675.48410 | −2.3377 −1.4607 | −0.394 | 0.0099 |
| Our DFT code | r2scan+rvv10 (spin) | 500 | Ce8Sc8Al16O48 | 12.222 | 14 | −675.46304 | −2.3288 −1.3777 | −0.317 | 0.0083 |
| Our DFT code | r2scan+rvv10 (spin) | 500 | Ce8Sc8Al16O48 | 12.222 | 4 | −677.06105 | −2.4063 −1.2630 | 0.117 | 0.0155 |
